# A molecule's splitting by DFT for S1: LuGa2W3

Its self-consistent runs, the preliminary ones and those for corrections included. Energies and band edges depend on the cutoff and k-points, and different programs and functionals share no zero. A gap that is reported also takes in k-points off these meshes
| Program | Functional | Cutoff (eV) | Cell | Å³/atom | k-points | Energy (eV) | Band edges on its mesh (eV) | Pressure (GPa) | Largest force (eV/Å) |
| --- | --- | --- | --- | --- | --- | --- | --- | --- | --- |
| Our DFT code | r2scan | 500 | Lu4W12Ga8 | 17.092 | 10 | −214070.13320 |  | 1.721 | 0.1202 |
| Our DFT code | r2scan | 500 | Lu4W12Ga8 | 17.250 | 33 | −214070.21908 |  | −0.003 | 0.0020 |
| Our DFT code | r2scan | 500 | Lu4W12Ga8 | 17.250 | 72 | −214070.20677 |  | −0.009 | 0.0492 |
| Our DFT code | r2scan | 500 | Ga8Lu4W12 | 33.819 | 20 | −214064.66205 |  | −0.105 | 0.4519 |
| Our DFT code | r2scan | 500 | C1O2 | 650.000 | 1 | −1387.52014 | −9.2876 −0.2810 | 0.000 | 0.0032 |
| Our DFT code | r2scan | 500 | Ga16Lu8W24C1O2 | 31.829 | 10 | −429518.30421 |  | −0.422 | 0.4891 |
| Our DFT code | r2scan | 500 | Ga16Lu8W24 | 33.819 | 7 | −428129.31450 |  | −0.101 | 0.4528 |
| Our DFT code | r2scan | 500 | Ga16Lu8W24C1O2 | 31.829 | 10 | −429517.83149 |  | −0.400 | 0.4548 |
| Our DFT code | r2scan | 500 | Ga16Lu8W24C1O2 | 31.829 | 10 | −429517.80583 |  | −0.281 | 0.4580 |
| Our DFT code | r2scan | 500 | Ga16Lu8W24C1O2 | 31.829 | 10 | −429518.02630 |  | −0.297 | 0.6838 |
| Our DFT code | r2scan | 500 | Ga16Lu8W24C1O2 | 31.829 | 10 | −429517.82007 |  | −0.260 | 0.4548 |
| Our DFT code | r2scan | 500 | Ga16Lu8W24C1O2 | 31.829 | 10 | −429518.14769 |  | −0.419 | 0.5420 |
| Our DFT code | r2scan | 500 | Ga16Lu8W24C1O2 | 31.829 | 10 | −429518.34466 |  | −0.314 | 0.4614 |
| Our DFT code | r2scan | 500 | Ga16Lu8W24C1O2 | 31.829 | 10 | −429518.34597 |  | −0.292 | 0.4613 |
| Our DFT code | r2scan | 500 | Ga16Lu8W24C1O2 | 31.829 | 10 | −429518.39536 |  | −0.206 | 0.5065 |
| Our DFT code | r2scan | 500 | Ga16Lu8W24C1O2 | 31.829 | 10 | −429518.19933 |  | −0.466 | 0.6506 |
| Our DFT code | r2scan | 500 | Ga16Lu8W24C1O2 | 31.829 | 10 | −429518.15577 |  | −0.412 | 0.4733 |
| Our DFT code | r2scan | 500 | Ga16Lu8W24C1O2 | 31.829 | 10 | −429518.21469 |  | −0.446 | 0.4736 |
| Our DFT code | r2scan | 500 | Ga16Lu8W24C1O2 | 31.829 | 10 | −429518.21115 |  | −0.474 | 0.4726 |
| Our DFT code | r2scan | 500 | Ga16Lu8W24C1O2 | 31.829 | 10 | −429518.21960 |  | −0.459 | 0.4730 |
| Our DFT code | r2scan | 500 | Ga16Lu8W24C1O2 | 31.829 | 10 | −429518.23795 |  | −0.406 | 0.4730 |
| Our DFT code | r2scan | 500 | Ga16Lu8W24C1O2 | 31.829 | 10 | −429516.85429 |  | −0.114 | 0.4701 |
| Our DFT code | r2scan | 500 | Ga16Lu8W24C1O2 | 31.829 | 10 | −429516.87350 |  | −0.135 | 0.7100 |
| Our DFT code | r2scan | 500 | Ga16Lu8W24C1O2 | 31.829 | 10 | −429516.91888 |  | −0.200 | 0.5869 |
| Our DFT code | r2scan | 500 | Ga16Lu8W24C1O2 | 31.829 | 10 | −429517.01981 |  | −0.251 | 0.4550 |
| Our DFT code | r2scan | 500 | Ga16Lu8W24C1O2 | 31.829 | 10 | −429517.07518 |  | −0.184 | 0.6141 |
| Our DFT code | r2scan | 500 | Ga16Lu8W24C1O2 | 31.829 | 10 | −429517.10389 |  | −0.161 | 0.4920 |
| Our DFT code | r2scan | 500 | Ga16Lu8W24C1O2 | 31.829 | 10 | −429517.37130 |  | −0.522 | 1.9964 |
| Our DFT code | r2scan | 500 | Ga16Lu8W24C1O2 | 31.829 | 10 | −429518.26278 |  | −0.771 | 1.0932 |
| Our DFT code | r2scan | 500 | Ga16Lu8W24C1O2 | 31.829 | 10 | −429518.81782 |  | −0.453 | 1.1420 |
| Our DFT code | r2scan | 500 | Ga16Lu8W24C1O2 | 31.829 | 10 | −429518.93758 |  | −0.255 | 0.4719 |
| Our DFT code | r2scan | 500 | Ga16Lu8W24C1O2 | 31.829 | 10 | −429517.53207 |  | −0.491 | 2.7597 |
| Our DFT code | r2scan | 500 | Ga16Lu8W24C1O2 | 31.829 | 10 | −429516.81835 |  | −0.289 | 3.1838 |
| Our DFT code | r2scan | 500 | Ga16Lu8W24C1O2 | 31.829 | 10 | −429517.24888 |  | −0.282 | 4.2013 |
| Our DFT code | r2scan | 500 | Ga16Lu8W24C1O2 | 31.829 | 10 | −429518.13530 |  | −0.331 | 1.4057 |
| Our DFT code | r2scan | 500 | Ga16Lu8W24C1O2 | 31.829 | 10 | −429516.96121 |  | −0.446 | 1.2575 |
| Our DFT code | r2scan | 500 | Ga16Lu8W24C1O2 | 31.829 | 10 | −429516.93370 |  | −0.513 | 1.6489 |
| Our DFT code | r2scan | 500 | Ga16Lu8W24C1O2 | 31.829 | 10 | −429517.04757 |  | −0.456 | 1.0257 |
| Our DFT code | r2scan | 500 | Ga16Lu8W24C1O2 | 31.829 | 10 | −429517.13041 |  | −0.478 | 1.0476 |
| Our DFT code | r2scan | 500 | Ga16Lu8W24C1O2 | 31.829 | 10 | −429517.34927 |  | −0.544 | 1.7946 |
| Our DFT code | r2scan | 500 | Ga16Lu8W24C1O2 | 31.829 | 10 | −429517.51009 |  | −0.534 | 2.1254 |
| Our DFT code | r2scan | 500 | Ga16Lu8W24C1O2 | 31.829 | 10 | −429517.68365 |  | −0.518 | 2.2031 |
| Our DFT code | r2scan | 500 | Ga16Lu8W24C1O2 | 31.829 | 10 | −429517.52275 |  | −0.482 | 2.0452 |
| Our DFT code | r2scan | 500 | Ga16Lu8W24C1O2 | 31.829 | 10 | −429517.32070 |  | −0.486 | 1.4443 |
| Our DFT code | r2scan | 500 | Ga16Lu8W24C1O2 | 31.829 | 10 | −429517.11700 |  | −0.516 | 0.8710 |
| Our DFT code | r2scan | 500 | Ga16Lu8W24C1O2 | 31.829 | 10 | −429517.11307 |  | −0.526 | 0.4493 |
| Our DFT code | r2scan | 500 | Ga16Lu8W24C1O2 | 31.829 | 10 | −429517.16043 |  | −0.573 | 0.5890 |
| Our DFT code | r2scan | 500 | Ga16Lu8W24C1O2 | 31.829 | 10 | −429517.19506 |  | −0.562 | 0.4504 |
| Our DFT code | r2scan | 500 | Ga16Lu8W24C1O2 | 31.829 | 10 | −429517.23259 |  | −0.563 | 0.4505 |
| Our DFT code | r2scan | 500 | Ga16Lu8W24C1O2 | 31.829 | 10 | −429517.28244 |  | −0.568 | 0.4916 |
| Our DFT code | r2scan | 500 | Ga16Lu8W24C1O2 | 31.829 | 10 | −429517.30785 |  | −0.577 | 0.4512 |
| Our DFT code | r2scan | 500 | Ga16Lu8W24C1O2 | 31.829 | 10 | −429517.34212 |  | −0.591 | 0.4513 |
| Our DFT code | r2scan | 500 | Ga16Lu8W24C1O2 | 31.829 | 10 | −429517.38658 |  | −0.599 | 0.4517 |
| Our DFT code | r2scan | 500 | Ga16Lu8W24C1O2 | 31.829 | 10 | −429517.41884 |  | −0.617 | 0.6178 |
| Our DFT code | r2scan | 500 | Ga16Lu8W24C1O2 | 31.829 | 10 | −429517.36249 |  | −0.556 | 0.9536 |
| Our DFT code | r2scan | 500 | Ga16Lu8W24C1O2 | 31.829 | 10 | −429517.41045 |  | −0.665 | 0.5486 |
| Our DFT code | r2scan | 500 | Ga16Lu8W24C1O2 | 31.829 | 10 | −429516.88197 |  | −0.141 | 0.4528 |
| Our DFT code | r2scan | 500 | Ga16Lu8W24C1O2 | 31.829 | 10 | −429516.90366 |  | −0.145 | 0.4535 |
| Our DFT code | r2scan | 500 | Ga16Lu8W24C1O2 | 31.829 | 10 | −429516.92650 |  | −0.136 | 0.4538 |
| Our DFT code | r2scan | 500 | Ga16Lu8W24C1O2 | 31.829 | 10 | −429516.96590 |  | −0.177 | 0.4534 |
| Our DFT code | r2scan | 500 | Ga16Lu8W24C1O2 | 31.829 | 10 | −429517.01647 |  | −0.212 | 0.4547 |
| Our DFT code | r2scan | 500 | Ga16Lu8W24C1O2 | 31.829 | 10 | −429517.04645 |  | −0.176 | 0.8046 |
| Our DFT code | r2scan | 500 | Ga16Lu8W24C1O2 | 31.829 | 10 | −429517.04512 |  | −0.144 | 0.4589 |
| Our DFT code | r2scan | 500 | Ga16Lu8W24C1O2 | 31.829 | 10 | −429517.34340 |  | −0.542 | 0.7776 |
| Our DFT code | r2scan | 500 | Ga16Lu8W24C1O2 | 31.829 | 10 | −429517.83988 |  | −0.527 | 0.9168 |
| Our DFT code | r2scan | 500 | Ga16Lu8W24C1O2 | 31.829 | 10 | −429518.31128 |  | −0.422 | 0.6646 |
| Our DFT code | r2scan | 500 | Ga16Lu8W24C1O2 | 31.829 | 10 | −429518.62186 |  | −0.625 | 0.7313 |
| Our DFT code | r2scan | 500 | Ga16Lu8W24C1O2 | 31.829 | 10 | −429519.01161 |  | −0.530 | 0.6761 |
| Our DFT code | r2scan | 500 | Ga16Lu8W24C1O2 | 31.829 | 10 | −429519.34797 |  | −0.480 | 0.4597 |
| Our DFT code | r2scan | 500 | Ga16Lu8W24C1O2 | 31.829 | 10 | −429519.43543 |  | −0.338 | 0.4596 |
| Our DFT code | r2scan | 500 | Ga16Lu8W24C1O2 | 31.829 | 10 | −429518.93808 |  | −0.265 | 0.4992 |
| Our DFT code | r2scan | 500 | Ga16Lu8W24C1O2 | 31.829 | 7 | −429519.48535 |  | −0.350 | 0.4700 |
| Our DFT code | r2scan | 500 | Ga16Lu8W24C1O2 | 31.829 | 7 | −429519.52462 |  | −0.365 | 0.4373 |
| Our DFT code | r2scan | 500 | Ga16Lu8W24C1O2 | 31.829 | 10 | −429519.11958 |  | −0.177 | 0.4478 |
| Our DFT code | r2scan | 500 | Ga16Lu8W24C1O2 | 31.829 | 20 | −429518.34522 |  | −0.289 | 0.4561 |
| Our DFT code | r2scan | 500 | Ga16Lu8W24 | 33.819 | 13 | −428129.32253 |  | −0.104 | 0.4505 |
| Our DFT code | r2scan | 500 | Ga16Lu8W24C1O2 | 31.829 | 13 | −429519.52321 |  | −0.362 | 0.4304 |
| Our DFT code | r2scan | 500 | Ga16Lu8W24C1O2 | 31.829 | 20 | −429519.12768 |  | −0.176 | 0.4460 |
